# Phonons of BiCl3 in DFT: Hg3Bi5Cl28

Calculated with VASP (r²SCAN+rVV10) and phonopy.

## The displacements

| Run | Atom | Displacement (Å) | Energy above the undisplaced cell (meV) | Restoring force over displacement (eV/Å²) | Electronic steps |
| --- | --- | --- | --- | --- | --- |
| 1 | Cl 1 | 0.0000 0.0000 −0.0200 | 0.88 | 2.464 | 9 |
| 2 | Cl 1 | −0.0114 −0.0134 −0.0095 | 0.50 | 2.419 | 9 |
| 3 | Cl 1 | −0.0114 0.0134 0.0095 | 1.19 | 6.778 | 9 |
| 4 | Cl 17 | −0.0114 −0.0134 −0.0095 | 0.27 | 2.375 | 9 |
| 5 | Cl 17 | 0.0000 0.0000 −0.0200 | 0.89 | 7.330 | 9 |
| 6 | Bi 49 | −0.0114 −0.0134 −0.0095 | 1.61 | 7.617 | 9 |
| 7 | Bi 49 | 0.0000 0.0000 −0.0200 | 1.95 | 8.942 | 9 |
| 8 | Cl 1 | 0.0000 0.0000 0.0200 | 0.12 | 2.480 | 9 |
| 9 | Cl 1 | 0.0114 0.0134 0.0095 | 0.48 | 2.393 | 9 |
| 10 | Cl 1 | 0.0114 −0.0134 −0.0095 | 1.62 | 7.222 | 9 |
| 11 | Cl 17 | 0.0114 0.0134 0.0095 | 0.68 | 2.304 | 9 |
| 12 | Cl 17 | 0.0000 0.0000 0.0200 | 2.14 | 7.795 | 9 |
| 13 | Bi 49 | 0.0114 0.0134 0.0095 | 1.40 | 7.357 | 9 |
| 14 | Bi 49 | 0.0000 0.0000 0.0200 | 1.54 | 8.433 | 9 |

## The run that the report quotes

```
DAV:   3    -0.127831388395E+04   -0.22570E-02   -0.99206E-02  1184   0.100E+00    0.425E-01
DAV:   4    -0.127831330147E+04    0.58248E-03   -0.12166E-02  1112   0.338E-01    0.276E-01
DAV:   5    -0.127831347907E+04   -0.17759E-03   -0.20152E-03  1152   0.922E-02    0.963E-02
DAV:   6    -0.127831353397E+04   -0.54905E-04   -0.18409E-04  1096   0.499E-02    0.646E-02
DAV:   7    -0.127831354521E+04   -0.11239E-04   -0.57584E-05   936   0.189E-02    0.843E-03
DAV:   8    -0.127831354885E+04   -0.36356E-05   -0.33656E-06   488   0.897E-03    0.387E-03
DAV:   9    -0.127831355055E+04   -0.16993E-05   -0.20426E-06   400   0.734E-03
   1 F= -.12783136E+04 E0= -.12783136E+04  d E =-.122086-146
```

```
  FREE ENERGIE OF THE ION-ELECTRON SYSTEM (eV)
  ---------------------------------------------------
  free  energy   TOTEN  =     -1278.31355055 eV

  energy  without entropy=    -1278.31355055  energy(sigma->0) =    -1278.31355055
 POSITION                                       TOTAL-FORCE (eV/Angst)
 -----------------------------------------------------------------------------------
     -5.07575     -4.97126     -5.35405         0.007379     -0.013221      0.003663
     -5.07575     -4.97126    -11.60976        -0.010543     -0.005904      0.022800
     -5.07575      3.87559      0.90165        -0.008670     -0.005995      0.018600
     -5.07575      3.87559     -5.35405        -0.009608     -0.005700      0.019731
     -2.43728     -0.54783     -0.90165         0.008803     -0.005589     -0.019135
     -2.43728     -0.54783     -7.15736         0.011237     -0.006229     -0.020032
     -9.95031     -0.54783     -0.90165         0.015001     -0.002973     -0.025499
     -9.95031     -0.54783     -7.15736         0.008312     -0.006228     -0.018066
     -8.83227      3.87559      2.22620        -0.001863     -0.005535     -0.016389
     -8.83227      3.87559     -4.02951        -0.010683     -0.006514     -0.017979
     -8.83227     -4.97126     -4.02951        -0.010582     -0.004398     -0.019656
     -8.83227     -4.97126    -10.28522        -0.004863     -0.010880     -0.017938
     -6.19380     -0.54783     -2.22620         0.008864     -0.003760      0.019351
     -6.19380     -0.54783     -8.48191         0.010718     -0.009379      0.021312
    -13.70683     -0.54783     -2.22620         0.012608     -0.001378      0.019816
    -13.70683     -0.54783     -8.48191         0.008188     -0.007777      0.019543
     -7.16824     -2.21171     -5.39953         0.005187      0.001791     -0.029893
     -7.16824     -2.21171    -11.65524         0.006605     -0.000813     -0.032107
     -7.16824      6.63514      0.85617         0.006605      0.000813     -0.032107
     -7.16824      6.63514     -5.39953         0.005187     -0.001791     -0.029893
     -7.85782      2.21171     -7.11188        -0.007090     -0.000000      0.034582
     -7.85782      2.21171     -0.85617        -0.003490     -0.000000      0.030980
     -7.85782     -6.63514    -13.36759        -0.007785      0.000000      0.034610
     -7.85782     -6.63514     -7.11188        -0.004083     -0.000000      0.027361
     -3.41173     -2.21171     -3.98403         0.006873      0.001472      0.030387
     -3.41173     -2.21171    -10.23974         0.006303     -0.000249      0.032152
    -10.92476     -2.21171     -3.98403         0.006303      0.000249      0.032152
    -10.92476     -2.21171    -10.23974         0.006873     -0.001472      0.030387
    -11.61433      2.21171     -8.52739        -0.003787     -0.000000     -0.021902
    -11.61433      2.21171     -2.27168        -0.042553      0.000000     -0.159615
     -4.10130      2.21171     -8.52739        -0.003907     -0.000000     -0.028630
     -4.10130      2.21171     -2.27168        -0.007405     -0.000000     -0.032645
     -6.19380     -3.87559    -14.73762         0.008188      0.007777      0.019543
     -6.19380     -3.87559     -8.48191         0.012608      0.001378      0.019816
     -6.19380      4.97126     -8.48191         0.010718      0.009379      0.021312
     -6.19380      4.97126     -2.22620         0.008864      0.003760      0.019351
     -8.83227      0.54783    -10.28522        -0.001863      0.005535     -0.016389
     -8.83227      0.54783     -4.02951        -0.010683      0.006514     -0.017979
     -1.31924      0.54783    -10.28522        -0.010582      0.004398     -0.019656
     -1.31924      0.54783     -4.02951        -0.004863      0.010880     -0.017938
     -9.95031      4.97126     -7.15736         0.008312      0.006228     -0.018066
     -9.95031      4.97126     -0.90165         0.015001      0.002973     -0.025499
     -9.95031     -3.87559    -13.41307         0.011237      0.006229     -0.020032
     -9.95031     -3.87559     -7.15736         0.008803      0.005589     -0.019135
    -12.58878      0.54783    -11.60976         0.007379      0.013221      0.003663
    -12.58878      0.54783     -5.35405        -0.010543      0.005904      0.022800
     -5.07575      0.54783    -11.60976        -0.008670      0.005995      0.018600
     -5.07575      0.54783     -5.35405        -0.009608      0.005700      0.019731
    -10.74484      2.21171      0.07688         0.016815     -0.000000      0.187776
    -10.74484      2.21171     -6.15883         0.002688     -0.000000     -0.008700
     -3.23181      2.21171      0.09688         0.001675     -0.000000      0.011807
     -3.23181      2.21171     -6.15883         0.002130     -0.000000      0.005843
     -4.28122     -2.21171    -12.60829        -0.001685     -0.000002     -0.010486
     -4.28122     -2.21171     -6.35258        -0.015297     -0.003572      0.000323
    -11.79425     -2.21171    -12.60829        -0.015297      0.003572      0.000323
    -11.79425     -2.21171     -6.35258        -0.001685      0.000002     -0.010486
     -6.98833     -6.63514    -15.73615         0.013004     -0.000000     -0.016722
     -6.98833     -6.63514     -9.48044        -0.027838      0.000000     -0.016818
     -6.98833      2.21171     -9.48044        -0.013111     -0.000000     -0.016892
     -6.98833      2.21171     -3.22473         0.010875     -0.000000     -0.016617
     -8.03773      6.63514      3.22473        -0.006252     -0.012847      0.006017
     -8.03773      6.63514     -3.03098         0.000902      0.006273      0.006274
     -8.03773     -2.21171     -3.03098         0.000902     -0.006273      0.006274
     -8.03773     -2.21171     -9.28669        -0.006252      0.012847      0.006017
 -----------------------------------------------------------------------------------
    total drift:                               -0.000214     -0.000000     -0.001779
```

## Frequencies at the wave vectors that the supercell holds, in THz

(0.500, 0.500, 0.000): 0.66 0.66 0.88 0.88 1.20 1.20 1.86 1.86 2.03 2.03 2.04 2.04 2.24 2.24 2.70 2.70 2.83 2.83 2.86 2.86 3.41 3.41 3.42 3.42 3.92 3.92 4.08 4.08 4.33 4.33 4.74 4.74 4.79 4.79 6.09 6.09 6.47 6.47 6.89 6.89 7.27 7.27 7.53 7.53 8.52 8.52 9.03 9.03

(0.000, 0.500, 0.500): 0.91 0.91 0.91 0.91 1.39 1.39 1.39 1.39 1.87 1.87 1.87 1.87 2.62 2.62 2.62 2.62 2.95 2.95 2.95 2.95 3.69 3.69 3.69 3.69 3.93 3.93 3.93 3.93 4.34 4.34 4.34 4.34 5.74 5.74 5.74 5.74 7.02 7.02 7.02 7.02 7.41 7.41 7.41 7.41 8.66 8.66 8.66 8.66

(0.500, 0.000, 0.500): 0.92 0.92 0.97 0.97 1.54 1.54 1.68 1.68 1.78 1.78 1.94 1.94 2.66 2.66 2.75 2.75 2.78 2.78 2.96 2.96 3.69 3.69 3.75 3.75 3.84 3.84 3.92 3.92 4.07 4.07 4.21 4.21 5.55 5.55 5.73 5.73 6.78 6.78 7.28 7.28 7.32 7.32 7.89 7.89 8.10 8.10 9.05 9.05

Further known sources of error: the phonons' missing dipole–dipole term.
